# A search for the easiest hydrolysis for S2: HfMo3F22

Its self-consistent runs, the preliminary ones and those for corrections included. Energies and band edges depend on the cutoff and k-points, and different programs and functionals share no zero
| Program | Functional | Cutoff (eV) | Cell | Å³/atom | k-points | Energy (eV) | Pressure (GPa) | Largest force (eV/Å) |
| --- | --- | --- | --- | --- | --- | --- | --- | --- |
| VASP | r2scan+rvv10 (spin) | 500 | Hf4F16 | 11.810 | 11 | −317.80547 |  | 0.0531 |
| VASP | r2scan+rvv10 | 600 | Hf4F16 | 11.557 | 6 | −317.78259 | 0.008 | 0.0222 |
| VASP | r2scan+rvv10 | 600 | Hf4F16 | 11.557 | 32 | −317.78367 | 0.045 | 0.0213 |
| VASP | r2scan+rvv10 (spin) | 500 | Mo4F24 | 13.980 | 8 | −249.80265 |  | 0.0553 |
| VASP | r2scan+rvv10 | 600 | Mo4F24 | 13.336 | 6 | −249.78988 | −0.036 | 0.0077 |
| VASP | r2scan+rvv10 | 600 | Mo4F24 | 13.336 | 16 | −249.79214 | 0.004 | 0.0087 |
| VASP | r2scan+rvv10 (spin) | 500 | Hf6F24 | 12.062 | 8 | −476.41559 |  | 0.1046 |
| VASP | r2scan+rvv10 | 600 | Hf6F24 | 11.857 | 6 | −476.40001 | 0.163 | 0.0254 |
| VASP | r2scan+rvv10 | 600 | Hf6F24 | 11.857 | 21 | −476.40094 | 0.191 | 0.0243 |
| VASP | r2scan+rvv10 | 600 | O1H2 | 650.000 | 1 | −15.06425 | −0.002 | 0.0013 |
| VASP | r2scan+rvv10 | 600 | O1H2 | 650.000 | 1 | −15.06426 | −0.002 | 0.0012 |
| VASP | r2scan+rvv10 | 600 | F1H1 | 975.000 | 1 | −9.02222 | 0.001 | 0.0004 |
| VASP | r2scan+rvv10 (spin) | 500 | Mo8O8F32 | 14.613 | 5 | −475.73958 |  | 0.2583 |
| VASP | r2scan+rvv10 | 600 | Mo8O8F32 | 13.992 | 4 | −475.67397 | 0.100 | 0.0321 |
| VASP | r2scan+rvv10 | 600 | Mo8O8F32 | 13.992 | 17 | −475.67705 | 0.097 | 0.0324 |
| VASP | r2scan+rvv10 (spin) | 500 | Hf8F32 | 11.915 | 6 | −635.57654 |  | 0.0982 |
| VASP | r2scan+rvv10 | 600 | Hf8F32 | 11.664 | 4 | −635.54712 | 0.129 | 0.0127 |
| VASP | r2scan+rvv10 | 600 | Hf8F32 | 11.664 | 12 | −635.54594 | 0.142 | 0.0129 |
